# Carrier masses: Sr3V5F26, polymorph S10

The nominal charges in Sr3V5F26 are Sr +2, V +4 and F -1.

Band edges (VASP, r²SCAN+U without spin–orbit coupling; interpolated by BoltzTraP2)
| State | Share that it stands for at 300 K | k-points | Valence top (eV) | Conduction bottom (eV) | Gap (eV) | Fit's miss at held-out points (meV) |
| --- | --- | --- | --- | --- | --- | --- |
| S10 | 1.00 | 100 | 0.025 | 2.827 | 2.802 | 0.3 |

Spins
U − J is 4.5 eV on V d, as fixed by matching HSE06's gap in this compound. The moments were started parallel, as in the lowest of the calculated orders, and the cell ended with 5.0 μB. That state is kept at every temperature. That parts the two spins' edges by 879 meV for holes and 824 meV for electrons. Once heat disorders the moments both spins would count alike, which can double a band's effective density of states and add up to (k/e) ln 2 to the size of its Seebeck coefficient.

Effective masses at 300 K and a net doping of 10¹⁷ per cm³, in mₑ (BoltzTraP2; the conductivity mass is the harmonic mean of three perpendicular axes; k and [u v w], a lattice direction within 8°, refer to the cell that was run, which may be oblique and unlike the conventional one, and directions in round brackets are Cartesian in its frame; ± is the largest change with a tenth of the k-points left out)
| State | Carriers | Edge at k | Valleys there, with spin | Band's width (eV) | Conductivity mass | Lightest | Heaviest | Density-of-states mass |
| --- | --- | --- | --- | --- | --- | --- | --- | --- |
| S10 | holes | (0, 0, 0) | 1 | 0.01 | over 30 | over 30 along [0 0 1] | over 30 along (−0.05, 0.93, 0.37) | flat |
| S10 | electrons | (0.5, 0, 0.5) | 1 | 0.03 | over 30 | over 30 along [1 0 1] | over 30 along (0.91, 0.25, −0.32) | flat |

The undoped crystal, with the gap for atoms at rest as these bands have it
| State | T (K) | Gap (eV) | N_c (per cm³) | N_v (per cm³) | Carriers of each kind (per cm³) |
| --- | --- | --- | --- | --- | --- |
| S10 | 300 | 2.80 | 1.7×10²¹ | 1.9×10²¹ | 0.0053 |
| S10 | 600 | 2.80 | 2.8×10²¹ | 2.0×10²¹ | 4.1×10⁹ |
| S10 | 900 | 2.80 | 3.7×10²¹ | 2.1×10²¹ | 4.0×10¹³ |

No mobility from the Boltzmann equation
For holes and electrons: Moments that heat has disordered would scatter the carriers and change their bands, which this calculation leaves out.

The open shells' filling is the one in which this run settled, from one start. If another filling lies lower, the gap and the bands' widths could differ.

Wall time and hardware
VASP, r²SCAN+U, the density and the bands at 100 k-points, with their fit; 34 atoms; 1847 s on 60 CPUs (Intel Xeon)
BoltzTraP2, four fits of the bands with their transport sums; 34 atoms; 19 s on 4 CPUs (Intel Xeon @ 2.80GHz)
BoltzTraP2, one fit with the sums for the Hall factor; 34 atoms; 15 s on 16 CPUs (AMD EPYC)
